# Thermal expansion and heat capacity: Rb3SrCaCdCl9, polymorph S891

The nominal charges in Rb3SrCaCdCl9 are Rb +1, Sr +2, Ca +2, Cd +2 and Cl -1.

Thermal expansion and heat capacity of polymorph S891, from harmonic phonons in the learned potential
| At 300 K | Value | Error bar | The bar covers |
| --- | --- | --- | --- |
| Volume expansion, first order (10⁻⁶/K) | 94.2 | ±3.0 | supercell, mesh and strain |
| Grüneisen parameter, αBV/Cv | 1.40 | ±0.05 | supercell, mesh and strain |
| Cp (J/(K mol of atoms)) | 24.93 | ±0.07 | supercell, mesh and strain; the expansion's bar |
| Vibrational entropy (J/(K mol of atoms)) | 40.77 | ±0.05 | supercell, mesh and strain |
| Static bulk modulus (GPa) | 21.0 | ±0.1 | supercell, mesh and strain |
| Cp (J/(g K)) | 0.459 | ±0.001 | supercell, mesh and strain; the expansion's bar |
| Debye temperature of the hot limit, from the mean square frequency (K) | 272 | not calculated | nothing |

Linear expansion of S891 at 300 K, to first order (10⁻⁶/K)
| Run | Along a | Along b | Along c | Least principal value | Middle | Greatest |
| --- | --- | --- | --- | --- | --- | --- |
| Main | 25.1 | 23.0 | 46.7 | 18.6 | 26.7 | 48.9 |
| Repeated with other settings | 25.2 | 22.4 | 50.2 | 17.9 | 26.4 | 53.0 |

Against temperature
| T (K) | Volume expansion, first order (10⁻⁶/K) | Volume expansion, quasi-harmonic over volume (10⁻⁶/K) | Cp, first order (J/(g K)) | Bulk modulus, quasi-harmonic over volume (GPa) |
| --- | --- | --- | --- | --- |
| 100 | 77.0 | none | 0.342 | none |
| 200 | 90.9 | none | 0.431 | none |
| 300 | 94.2 | none | 0.459 | none |
| 400 | 95.4 | none | 0.473 | none |
| 600 | 96.3 | none | 0.491 | none |

Sources of the error bar on the first-order volume expansion of S891, added in quadrature
| Source | Arithmetic | Change (10⁻⁶/K) |
| --- | --- | --- |
| supercell, mesh and strain | 97.23 − 94.20 | 3.03 |

Limits and warnings
No bar covers anharmonicity beyond the quasi-harmonic level or the functional's error.
For S891 the route over volume gave too little to compare with, so the expansion's bar lacks the two theories' difference, which may be its largest part.
In S891 47% of the rms force at 600 K isn't harmonic, so its values at that temperature and above are rough.
No separate long-range electric term is added to the phonons, so the splitting of longitudinal from transverse optical modes is missing at Γ and rough near it.
Values above room temperature assume that the phase survives.

Wall time and hardware
The relaxation and the phonons at rest, under strain and at each volume, with their tests, in the learned potential, for S891 (60 atoms in the cell): 45 s on one H100 and 20 CPU cores, both shared with up to five other calculations.
